# The study of a defect in HSE06 for S2: LiAgH2O2

Its self-consistent runs, the preliminary ones and those for corrections included. Energies and band edges depend on the cutoff and k-points, and different programs and functionals share no zero. A gap that is reported also takes in k-points off these meshes
| Program | Functional | Cutoff (eV) | Cell | Å³/atom | k-points | Energy (eV) | Band edges on its mesh (eV) | Pressure (GPa) | Largest force (eV/Å) |
| --- | --- | --- | --- | --- | --- | --- | --- | --- | --- |
| Our DFT code | r2scan+rvv10 | 500 | Li4Ag4O8H8 | 9.223 | 18 | −35909.15828 | 6.1913 8.2021 | −0.217 | 0.0415 |
| Our DFT code | r2scan+rvv10 | 500 | Li4Ag4O8H8 | 9.197 | 18 | −35909.16143 | 6.2379 8.2318 | −0.001 | 0.0038 |
| Our DFT code | r2scan+rvv10 | 500 | Li4Ag4O8H8 | 9.197 | 63 | −35909.16136 | 6.2379 8.2318 | −0.001 | 0.0037 |
| Our DFT code | r2scan (the frozen core as stored) | 500 | Li4Ag4O8H8 | 9.197 | 18 | −35919.15344 | 6.2464 8.2759 | 1.050 | 0.0672 |
| Our DFT code | r2scan (the frozen core as stored) | 500 | Li4Ag4O8H8 | 9.197 | 63 | −35919.15337 | 6.2464 8.2759 | 1.050 | 0.0672 |
| Our DFT code | r2scan (the frozen core as stored) | 500 | Li4Ag4O8H8 | 9.197 | 63 | −35919.15337 | 6.2464 8.2759 |  |  |
| Our DFT code | hse06 (the frozen core as stored) | 500 | Li4Ag4O8H8 | 9.197 | 20 | −35864.85644 | 5.5719 8.6031 |  |  |
| Our DFT code | r2scan (the frozen core as stored) | 500 | Li4Ag4O8H8 | 9.197 | 32 | −35919.15339 | 6.2695 8.2759 | 1.050 | 0.0672 |
| VASP | r2scan | 420 | Li4Ag4O8H8 | 9.197 | 32 | −197.79919 |  | −0.850 | 0.1471 |
| VASP | r2scan+rvv10 | 420 | Li4Ag4O8H8 | 9.197 | 32 | −194.53557 |  | −1.871 | 0.2107 |
| Our DFT code | r2scan | 500 | Li4Ag4O8H8 | 9.197 | 18 | −35919.14747 | 6.2494 8.2782 | 1.071 | 0.0638 |
| Our DFT code | r2scan | 500 | Li4Ag4O8H8 | 9.197 | 63 | −35919.14739 | 6.2494 8.2782 | 1.071 | 0.0637 |
| Our DFT code | r2scan | 500 | Li4Ag4O8H8 | 9.197 | 18 | −35919.14747 | 6.2494 8.2782 |  |  |
| Our DFT code | r2scan | 500 | Li4Ag4O8H8 | 9.197 | 26 | −35919.14732 | 6.2494 8.2782 |  |  |

Its other runs
| Program | Run | Functional | Cutoff or basis | Atoms | k-mesh | Charge | Energy (eV) | Levels round the gap (eV) |
| --- | --- | --- | --- | --- | --- | --- | --- | --- |
| VASP | supercell | pbesol | 420 eV | 96 | one point |  | −461.46483 | 2.500 2.527 4.775 5.022 |
| VASP | supercell | pbesol | 420 eV | 95 | one point | -1 | −453.17923 | 2.442 2.573 4.732 4.922 |
| VASP | supercell | pbesol | 420 eV | 95 | one point | -1 | −452.95892 | 2.551 2.690 4.713 4.927 |
| VASP | supercell | pbesol | 420 eV | 95 | one point | +1 | −458.04138 | 2.345 2.429 2.462 4.796 |
| VASP | supercell | pbesol | 420 eV | 95 | one point |  | −455.69764 | 2.397 2.434 4.757 4.952; 2.307 2.456 2.493 4.779 |
| VASP | supercell | pbesol | 420 eV | 95 | one point |  | −455.59200 | 2.430 2.454 4.756 4.964; 2.434 2.486 2.533 4.779 |
| VASP | supercell | pbesol | 420 eV | 95 | one point |  | −455.66566 | 2.405 2.431 4.760 4.949; 2.313 2.460 2.488 4.783 |
| VASP | supercell | r2scan+rvv10 | 420 eV | 96 | one point |  | −777.98411 | 2.206 2.243 4.844 5.083 |
| VASP | supercell | r2scan+rvv10 | 420 eV | 95 | one point | -1 | −769.57342 | 2.232 2.357 4.796 4.983 |
| VASP | supercell | r2scan+rvv10 | 420 eV | 95 | one point | +1 | −773.99108 | 2.077 2.144 2.192 4.850 |
| VASP | supercell | r2scan+rvv10 | 420 eV | 95 | one point |  | −771.88953 | 2.078 2.169 4.815 5.014; 2.069 2.190 2.260 4.849 |
| VASP | supercell distorted for a carrier | pbesol | 420 eV | 95 | one point | -1 | −452.80034 | 2.724 2.885 4.769 4.984 |
| VASP | supercell distorted for a carrier | r2scan+rvv10 | 420 eV | 95 | one point | -1 | −769.19319 | 2.566 2.931 4.758 4.917 |
| VASP | supercell | pbesol | 420 eV | 95 | one point | -1 | −453.17981 | 2.442 2.574 4.731 4.922 |
| VASP | supercell | hse06 | 420 eV | 95 | one point | +1 | −526.54056 | 1.331 1.549 1.829 5.215 |
| VASP | supercell | hse06 | 420 eV | 96 | one point |  | −532.10586 | 1.491 1.542 5.190 5.431 |
| VASP | supercell | hse06 | 420 eV | 95 | one point |  | −525.06100 | 1.398 1.510 5.160 5.403; 1.414 1.529 2.132 5.215 |
| VASP | supercell | hse06 | 420 eV | 95 | one point | -1 | −523.08886 | 1.519 1.716 5.132 5.328 |
